# Phonons of S2 in DFT: LiAgH2O2

Calculated with VASP (r²SCAN+rVV10) and phonopy.

## The displacements

| Run | Atom | Displacement (Å) | Energy above the undisplaced cell (meV) | Restoring force over displacement (eV/Å²) | Electronic steps |
| --- | --- | --- | --- | --- | --- |
| 1 | H 1 | 0.0113 0.0122 0.0111 | 1.02 | 3.534 | 10 |
| 2 | H 1 | −0.0113 0.0122 −0.0111 | 2.80 | 13.245 | 10 |
| 3 | H 1 | −0.0060 0.0000 0.0191 | 8.82 | 44.411 | 10 |
| 4 | H 17 | 0.0113 0.0122 0.0111 | 3.92 | 19.212 | 11 |
| 5 | H 17 | −0.0113 0.0122 −0.0111 | 2.69 | 13.091 | 10 |
| 6 | H 17 | −0.0060 0.0000 0.0191 | 0.70 | 3.461 | 10 |
| 7 | Li 33 | 0.0113 0.0122 0.0111 | 0.90 | 4.593 | 10 |
| 8 | Li 33 | −0.0113 0.0122 −0.0111 | 1.20 | 5.701 | 10 |
| 9 | Li 33 | −0.0060 0.0000 0.0191 | 1.54 | 5.757 | 10 |
| 10 | O 49 | 0.0113 0.0122 0.0111 | 5.21 | 24.844 | 10 |
| 11 | O 49 | −0.0113 0.0122 −0.0111 | 4.28 | 21.056 | 10 |
| 12 | O 49 | −0.0060 0.0000 0.0191 | 1.10 | 6.352 | 10 |
| 13 | O 57 | 0.0113 0.0122 0.0111 | 4.14 | 19.777 | 10 |
| 14 | O 57 | −0.0113 0.0122 −0.0111 | 2.10 | 9.988 | 10 |
| 15 | O 57 | −0.0060 0.0000 0.0191 | 8.82 | 42.261 | 10 |
| 16 | Ag 81 | 0.0113 0.0122 0.0111 | 1.60 | 9.557 | 10 |
| 17 | Ag 81 | −0.0113 0.0122 −0.0111 | 2.93 | 10.755 | 10 |
| 18 | Ag 81 | −0.0060 0.0000 0.0191 | 0.54 | 2.897 | 10 |
| 19 | H 1 | −0.0113 −0.0122 −0.0111 | 0.75 | 3.889 | 10 |
| 20 | H 1 | 0.0113 −0.0122 0.0111 | 2.78 | 13.207 | 10 |
| 21 | H 1 | 0.0060 0.0000 −0.0191 | 8.11 | 38.949 | 10 |
| 22 | H 17 | −0.0113 −0.0122 −0.0111 | 4.27 | 20.281 | 10 |
| 23 | H 17 | 0.0113 −0.0122 0.0111 | 2.85 | 13.120 | 10 |
| 24 | H 17 | 0.0060 0.0000 −0.0191 | 1.02 | 3.655 | 11 |
| 25 | Li 33 | −0.0113 −0.0122 −0.0111 | 0.94 | 4.146 | 10 |
| 26 | Li 33 | 0.0113 −0.0122 0.0111 | 1.55 | 6.865 | 10 |
| 27 | Li 33 | 0.0060 0.0000 −0.0191 | 1.02 | 5.566 | 10 |
| 28 | O 49 | −0.0113 −0.0122 −0.0111 | 5.17 | 25.573 | 10 |
| 29 | O 49 | 0.0113 −0.0122 0.0111 | 4.38 | 20.888 | 11 |
| 30 | O 49 | 0.0060 0.0000 −0.0191 | 1.71 | 6.334 | 10 |
| 31 | O 57 | −0.0113 −0.0122 −0.0111 | 4.03 | 19.685 | 11 |
| 32 | O 57 | 0.0113 −0.0122 0.0111 | 2.25 | 10.384 | 10 |
| 33 | O 57 | 0.0060 0.0000 −0.0191 | 9.44 | 47.710 | 10 |
| 34 | Ag 81 | −0.0113 −0.0122 −0.0111 | 2.51 | 9.564 | 11 |
| 35 | Ag 81 | 0.0113 −0.0122 0.0111 | 1.68 | 10.896 | 10 |
| 36 | Ag 81 | 0.0060 0.0000 −0.0191 | 0.91 | 2.898 | 10 |

## The run that the report quotes

```
DAV:   4    -0.770474489390E+03    0.24569E-02   -0.32795E-02  8920   0.941E-01    0.311E-01
DAV:   5    -0.770474493195E+03   -0.38049E-05   -0.28244E-03  8712   0.329E-01    0.734E-02
DAV:   6    -0.770474614794E+03   -0.12160E-03   -0.54216E-04  9512   0.896E-02    0.442E-02
DAV:   7    -0.770474748091E+03   -0.13330E-03   -0.41192E-05  8904   0.419E-02    0.139E-02
DAV:   8    -0.770474722907E+03    0.25183E-04   -0.77729E-06  5008   0.146E-02    0.444E-03
DAV:   9    -0.770474714435E+03    0.84728E-05   -0.31716E-06  4072   0.804E-03    0.221E-03
DAV:  10    -0.770474711604E+03    0.28304E-05   -0.21079E-06  3936   0.967E-03
   1 F= -.77047471E+03 E0= -.77047471E+03  d E =-.131752E-26
```

```
  FREE ENERGIE OF THE ION-ELECTRON SYSTEM (eV)
  ---------------------------------------------------
  free  energy   TOTEN  =      -770.47471160 eV

  energy  without entropy=     -770.47471160  energy(sigma->0) =     -770.47471160
 POSITION                                       TOTAL-FORCE (eV/Angst)
 -----------------------------------------------------------------------------------
     -1.27320      5.48519     11.41568        -0.005437     -0.006400      0.000231
      0.40435      5.48519      6.11352        -0.004840     -0.001291     -0.001176
     -6.70019      5.48519      6.08207        -0.005229     -0.006146     -0.000713
     -5.02264      5.48519      0.77992        -0.004762     -0.007115     -0.001289
     -4.59822      8.41921      7.14187         0.004126     -0.006368      0.001572
     -2.92067      8.41921      1.83971         0.005994     -0.007183      0.002325
     -4.59822      2.55117      7.14187         0.004782     -0.006541      0.001533
     -2.92067      2.55117      1.83971         0.005259     -0.006700      0.000720
     -2.08190      6.25090     -0.81137         0.005250      0.006509      0.000740
     -3.75945      6.25090      4.49079         0.004704      0.006772      0.001205
      3.34509      6.25090      4.52224         0.005079      0.006441      0.000172
      1.66754      6.25090      9.82440         0.004765      0.006524      0.001372
      1.24312      3.31688      3.46245         0.261320     -0.255311     -0.824764
     -0.43443      3.31688      8.76460        -0.005217      0.007551      0.000958
      1.24312      9.18492      3.46245        -0.004795      0.006629     -0.001329
     -0.43443      9.18492      8.76460        -0.005072      0.006660     -0.000746
     -1.65929      3.37698     12.23048        -0.006420      0.004532      0.011536
      0.01826      3.37698      6.92832        -0.005016      0.009385      0.011114
     -1.65929      9.24503     12.23048        -0.004045      0.008164      0.006582
      0.01826      9.24503      6.92832        -0.004032      0.007642      0.006525
     -4.21213      6.31101      6.32707         0.003666      0.008501     -0.006450
     -2.53458      6.31101      1.02491         0.004099      0.006214     -0.006938
      1.21486      6.31101     11.66068         0.003605      0.007383     -0.006476
      2.89241      6.31101      6.35852         0.003993      0.008440     -0.006773
      0.85703      5.42508      4.27724         0.001801     -0.009110     -0.010035
     -0.82052      5.42508      9.57940        -0.004161     -0.007744      0.007480
     -4.56996      5.42508     -1.05636        -0.004130     -0.008034      0.007054
     -6.24751      5.42508      4.24579        -0.003953     -0.007711      0.006521
     -1.69581      8.35910     -1.62617         0.003142     -0.006676     -0.006843
     -3.37336      8.35910      3.67599         0.004089     -0.007854     -0.006092
     -1.69581      2.49106     -1.62617         0.004117     -0.008134     -0.006406
     -3.37336      2.49106      3.67599         0.003748     -0.007718     -0.006242
     -3.56856      6.81028     -2.50920         0.011965      0.006908     -0.014562
     -5.24611      6.81028      2.79296         0.012494      0.001191     -0.011540
      1.85843      6.81028      2.82441         0.012778      0.000345     -0.013655
      0.18088      6.81028      8.12656         0.012374      0.004130     -0.011981
      2.72978      3.87625      5.16028        -0.005488     -0.000036     -0.016061
      1.05223      3.87625     10.46243        -0.003324      0.000134     -0.002622
     -2.69721      3.87625     -0.17333        -0.002067      0.000193     -0.003500
     -4.37476      3.87625      5.12883        -0.003257      0.000205     -0.003610
     -6.08488      7.85983      5.44403         0.000079      0.000494      0.006309
     -4.40733      7.85983      0.14188         0.005328      0.013601     -0.016308
     -0.65789      7.85983     10.77764         0.002156     -0.000625      0.003692
      1.01966      7.85983      5.47549         0.003039      0.000269      0.003422
      0.21346      4.92581     13.11351        -0.015997     -0.004378      0.014432
      1.89101      4.92581      7.81136        -0.011020     -0.002075      0.014844
     -5.21353      4.92581      7.77990        -0.012884     -0.002659      0.013411
     -3.53598      4.92581      2.47775        -0.012283     -0.003038      0.012766
     -4.87827      9.32461      8.93290        -0.009283      0.003205      0.011811
     -3.20072      9.32461      3.63074        -0.019402      0.004052      0.009533
     -4.87827      3.45657      8.93290        -0.019106      0.004342      0.010024
     -3.20072      3.45657      3.63074        -0.023313      0.003715      0.015676
     -4.74259      6.39059     -1.01112         0.018199      0.005047     -0.008511
     -6.42014      6.39059      4.29104         0.020098      0.004718     -0.012085
      0.68440      6.39059      4.32249         0.015271      0.001594     -0.001171
     -0.99315      6.39059      9.62465         0.020098      0.005320     -0.013095
      0.95522      3.60713      4.32324        -0.303362      0.256079      0.903763
     -0.72836      3.60713      9.64446         0.003500     -0.001278     -0.003667
      0.94919      9.47517      4.34231         0.001625     -0.001153     -0.000162
     -0.72836      9.47517      9.64446         0.002525     -0.001097     -0.000483
     -1.78796      6.54115     -1.69123        -0.001267     -0.001442      0.001106
     -3.46551      6.54115      3.61093        -0.001372     -0.000293      0.000376
      3.63903      6.54115      3.64238        -0.001174      0.000630      0.001173
      1.96148      6.54115      8.94454        -0.001796     -0.000692      0.000239
      1.38749      5.34550     11.61543        -0.017911     -0.004485      0.009911
      3.06504      5.34550      6.31327        -0.023341     -0.006866      0.010629
     -4.03950      5.34550      6.28182        -0.018250     -0.005604      0.010231
     -2.36195      5.34550      0.97966        -0.020311     -0.003701      0.011271
      1.52317      2.41148      1.67141         0.020104     -0.016217     -0.035713
     -0.15438      2.41148      6.97357         0.024319      0.000642     -0.022796
      1.52317      8.27952      1.67141         0.018828     -0.003841     -0.010481
     -0.15438      8.27952      6.97357         0.019032     -0.004703     -0.010897
     -4.30429      8.12896      6.26201         0.000037      0.000551     -0.000544
     -2.62674      8.12896      0.95985        -0.011672      0.005985     -0.002066
     -4.30429      2.26092      6.26201        -0.001140      0.001370      0.000090
     -2.62674      2.26092      0.95985        -0.002974      0.000466      0.000568
     -1.56714      5.19494     12.29554         0.002601      0.004579     -0.007164
      0.11041      5.19494      6.99338         0.004819     -0.005931     -0.006186
     -6.99413      5.19494      6.96193         0.002011     -0.000895     -0.000709
     -5.31658      5.19494      1.65978         0.001842      0.001222     -0.000745
     -3.04796      6.53666      9.21168         0.029387     -0.007232      0.019071
     -1.37041      6.53666      3.90953         0.030078     -0.007591      0.018883
     -3.04796      0.66862      9.21168         0.029378     -0.007268      0.019275
     -1.37041      0.66862      3.90953         0.030041     -0.007283      0.018302
     -1.14591      3.60264      4.04371         0.006370     -0.008153     -0.030665
     -2.82346      3.60264      9.34586        -0.029865     -0.007684     -0.017343
     -1.14591      9.47068      4.04371        -0.029212     -0.007595     -0.018611
     -2.82346      9.47068      9.34586        -0.031453     -0.008105     -0.019105
     -2.20919      8.13345      6.56061         0.028908      0.007893      0.018853
     -0.53164      8.13345      1.25845         0.031492      0.007474      0.018162
     -2.20919      2.26541      6.56061         0.027225      0.007462      0.017475
     -0.53164      2.26541      1.25845         0.035743      0.008397      0.019827
     -0.30714      5.19943      1.39263        -0.026829      0.006576     -0.018049
     -1.98469      5.19943      6.69478        -0.031960      0.007248     -0.019066
     -0.30714     11.06747      1.39263        -0.028537      0.007454     -0.018785
     -1.98469     11.06747      6.69478        -0.030318      0.007116     -0.018555
 -----------------------------------------------------------------------------------
    total drift:                               -0.000845      0.000725     -0.000929
```

## Frequencies at the wave vectors that the supercell holds, in THz

(0.500, 0.000, 0.500): 1.47 1.47 1.96 1.96 2.12 2.12 2.61 2.61 3.20 3.20 3.56 3.56 3.78 3.78 5.12 5.12 5.47 5.47 5.97 5.97 7.30 7.30 7.89 7.89 9.00 9.00 9.86 9.86 10.26 10.26 11.19 11.19 12.22 12.22 13.31 13.31 13.74 13.74 14.19 14.19 14.69 14.69 15.33 15.33 16.29 16.29 16.62 16.62 20.29 20.29 20.86 20.86 26.82 26.82 27.96 27.96 28.77 28.77 29.35 29.35 31.00 31.00 32.28 32.28 100.33 100.33 100.34 100.34 107.81 107.81 107.95 107.95

(0.000, 0.500, 0.500): 1.48 1.48 2.37 2.37 2.63 2.63 2.72 2.72 2.88 2.88 3.10 3.10 3.14 3.14 5.57 5.57 5.78 5.78 6.40 6.40 7.41 7.41 8.01 8.01 8.60 8.60 9.25 9.25 10.42 10.42 11.08 11.08 12.26 12.26 13.29 13.29 13.83 13.83 14.32 14.32 14.53 14.53 15.54 15.54 16.01 16.01 17.24 17.24 20.79 20.79 21.63 21.63 26.75 26.75 27.49 27.49 28.53 28.53 28.95 28.95 30.71 30.71 31.94 31.94 100.27 100.27 100.89 100.89 107.73 107.73 107.81 107.81

(0.500, 0.500, 0.000): 1.83 1.83 1.99 1.99 2.02 2.02 2.53 2.53 2.85 2.85 2.90 2.90 5.39 5.39 5.66 5.66 6.25 6.25 6.64 6.64 6.72 6.72 7.63 7.63 8.34 8.34 9.07 9.07 11.50 11.50 11.52 11.52 12.53 12.53 12.71 12.71 13.83 13.83 14.20 14.20 14.41 14.41 14.57 14.57 16.44 16.44 16.51 16.51 20.84 20.84 21.02 21.02 26.80 26.80 27.67 27.67 29.02 29.02 29.07 29.07 30.95 30.95 32.19 32.19 100.50 100.50 100.56 100.56 107.78 107.78 107.93 107.93

Further known sources of error: the PAW files or their frozen cores; the phonons' missing dipole–dipole term.
